# A search for the first decomposition for S123: Na3LiGa2Cu3Ag3I12

Its self-consistent runs, the preliminary ones and those for corrections included. Energies and band edges depend on the cutoff and k-points, and different programs and functionals share no zero
| Program | Functional | Cutoff (eV) | Cell | Å³/atom | k-points | Energy (eV) | Pressure (GPa) | Largest force (eV/Å) |
| --- | --- | --- | --- | --- | --- | --- | --- | --- |
| VASP | r2scan+rvv10 (spin) | 500 | Li1I1 | 26.575 | 10 | −31.13830 |  | 0.0000 |
| VASP | r2scan+rvv10 | 600 | Li1I1 | 26.802 | 8 | −31.13117 | −0.007 | 0.0000 |
| VASP | r2scan+rvv10 | 600 | Li1I1 | 26.802 | 20 | −31.14551 | −0.154 | 0.0000 |
| VASP | r2scan+rvv10 (spin) | 500 | Na1I1 | 33.328 | 8 | −30.57455 |  | 0.0000 |
| VASP | r2scan+rvv10 | 600 | Na1I1 | 32.666 | 8 | −30.57721 | 0.014 | 0.0000 |
| VASP | r2scan+rvv10 | 600 | Na1I1 | 32.666 | 20 | −30.58270 | −0.016 | 0.0000 |
| VASP | r2scan+rvv10 (spin) | 500 | Ga1Ag1I4 | 40.594 | 6 | −129.92664 |  | 0.0459 |
| VASP | r2scan+rvv10 | 600 | Ga1Ag1I4 | 39.175 | 5 | −129.92891 | 0.012 | 0.0022 |
| VASP | r2scan+rvv10 | 600 | Ga1Ag1I4 | 39.175 | 21 | −129.97453 | −0.120 | 0.0319 |
| VASP | r2scan+rvv10 (spin) | 500 | Ag4I4 | 34.133 | 8 | −174.39023 |  | 0.0677 |
| VASP | r2scan+rvv10 | 600 | Ag4I4 | 32.146 | 4 | −174.52116 | 0.008 | 0.0123 |
| VASP | r2scan+rvv10 | 600 | Ag4I4 | 32.146 | 16 | −174.55678 | −0.097 | 0.0174 |
| VASP | r2scan+rvv10 (spin) | 500 | Li4Ga4I16 | 39.202 | 5 | −469.68054 |  | 0.0755 |
| VASP | r2scan+rvv10 | 600 | Li4Ga4I16 | 36.349 | 3 | −469.87730 | −0.015 | 0.0116 |
| VASP | r2scan+rvv10 | 600 | Li4Ga4I16 | 36.349 | 11 | −469.93276 | −0.057 | 0.0173 |
| VASP | r2scan+rvv10 (spin) | 500 | Na4Ga4I16 | 41.724 | 4 | −467.44807 |  | 0.1343 |
| VASP | r2scan+rvv10 | 600 | Na4Ga4I16 | 39.343 | 3 | −467.57863 | −0.002 | 0.0323 |
| VASP | r2scan+rvv10 | 600 | Na4Ga4I16 | 39.343 | 11 | −467.60038 | −0.026 | 0.0345 |
| VASP | r2scan+rvv10 (spin) | 500 | I6Na5Li1 | 32.044 | 8 | −183.97353 |  | 0.0233 |
| VASP | r2scan+rvv10 | 600 | I6Na5Li1 | 31.683 | 5 | −183.97356 | −0.005 | 0.0013 |
| VASP | r2scan+rvv10 | 600 | I6Na5Li1 | 31.683 | 24 | −183.99633 | −0.005 | 0.0014 |
| VASP | r2scan+rvv10 (spin) | 500 | Ga1Cu18 | 11.629 | 6 | −201.22770 |  | 0.0593 |
| VASP | r2scan+rvv10 | 600 | Ga1Cu18 | 11.425 | 10 | −201.45563 | 0.137 | 0.0044 |
| VASP | r2scan+rvv10 (spin) | 500 | Ga1Cu18 | 11.425 | 23 | −201.40462 |  | 0.0263 |
| VASP | r2scan+rvv10 | 500 | Ga1Cu18 | 11.425 | 23 | −201.40460 |  | 0.0258 |
| VASP | r2scan+rvv10 | 600 | Ga1Cu18 | 11.425 | 44 | −201.24582 | 0.014 | 0.0205 |
| VASP | r2scan+rvv10 (spin) | 500 | Ga1Cu19 | 11.612 | 6 | −211.69635 |  | 0.0741 |
| VASP | r2scan+rvv10 | 600 | Ga1Cu19 | 11.426 | 10 | −211.84074 | −0.034 | 0.0095 |
| VASP | r2scan+rvv10 (spin) | 500 | Ga1Cu19 | 11.426 | 20 | −212.00151 |  | 0.0295 |
| VASP | r2scan+rvv10 | 500 | Ga1Cu19 | 11.426 | 20 | −212.00148 |  | 0.0321 |
| VASP | r2scan+rvv10 | 600 | Ga1Cu19 | 11.426 | 40 | −211.74808 | −0.042 | 0.0207 |
| VASP | r2scan+rvv10 (spin) | 500 | Na4Li1I5 | 31.919 | 4 | −153.39644 |  | 0.0387 |
| VASP | r2scan+rvv10 | 600 | Na4Li1I5 | 31.469 | 4 | −153.41171 | −0.003 | 0.0059 |
| VASP | r2scan+rvv10 | 600 | Na4Li1I5 | 31.469 | 14 | −153.42865 | −0.015 | 0.0060 |
